# A search for the first reaction for F1-4: Cs5NaSb2O8

Its self-consistent runs, the preliminary ones and those for corrections included. Energies and band edges depend on the cutoff and k-points, and different programs and functionals share no zero
| Program | Functional | Cutoff (eV) | Cell | Å³/atom | k-points | Energy (eV) | Pressure (GPa) | Largest force (eV/Å) |
| --- | --- | --- | --- | --- | --- | --- | --- | --- |
| VASP | r2scan+rvv10 (spin) | 500 | Cs12Sb4O16 | 25.550 | 5 | −564.87356 |  | 0.0951 |
| VASP | r2scan+rvv10 | 600 | Cs12Sb4O16 | 24.922 | 3 | −564.91133 | −0.054 | 0.0094 |
| VASP | r2scan+rvv10 | 600 | Cs12Sb4O16 | 24.922 | 12 | −564.92032 | −0.058 | 0.0087 |
| VASP | r2scan+rvv10 (spin) | 500 | Na6Sb2O8 | 12.112 | 14 | −146.60357 |  | 0.0642 |
| VASP | r2scan+rvv10 | 600 | Na6Sb2O8 | 11.930 | 8 | −146.61776 | −0.022 | 0.0168 |
| VASP | r2scan+rvv10 | 600 | Na6Sb2O8 | 11.930 | 40 | −146.62027 | −0.018 | 0.0121 |
| VASP | r2scan+rvv10 (spin) | 500 | Ba4F10 | 16.908 | 8 | −188.24522 |  | 0.0803 |
| VASP | r2scan+rvv10 (spin) | 600 | Ba4F10 | 16.628 | 12 | −188.27630 | −0.019 | 0.0041 |
| VASP | r2scan+rvv10 | 500 | Ba4F10 | 16.628 | 17 | −187.78180 |  | 0.1494 |
| VASP | r2scan+rvv10 (spin) | 500 | Ba4F10 | 16.628 | 17 | −188.26484 |  | 0.0253 |
| VASP | r2scan+rvv10 (spin) | 500 | Ba4F10 | 16.628 | 17 | −187.78176 |  | 0.1479 |
| VASP | r2scan+rvv10 (spin) | 500 | Ba4F10 | 16.628 | 17 | −188.26003 |  | 0.0347 |
| VASP | r2scan+rvv10 (spin) | 500 | Ba4F10 | 16.628 | 17 | −188.25931 |  | 0.0370 |
| VASP | r2scan+rvv10 (spin) | 500 | Ba4F10 | 16.628 | 17 | −188.09513 |  | 0.1722 |
| VASP | r2scan+rvv10 (spin) | 500 | Ba8F20 | 16.628 | 12 | −376.52258 |  | 0.0342 |
| VASP | r2scan+rvv10 (spin) | 600 | Ba4F10 | 16.628 | 42 | −188.26667 | −0.035 | 0.0606 |
| VASP | r2scan+rvv10 (spin) | 500 | Ba1F2 | 19.762 | 10 | −45.63153 |  | 0.0000 |
| VASP | r2scan+rvv10 | 600 | Ba1F2 | 19.520 | 8 | −45.62520 | 0.014 | 0.0000 |
| VASP | r2scan+rvv10 | 600 | Ba1F2 | 19.520 | 20 | −45.62528 | −0.003 | 0.0000 |
| VASP | r2scan+rvv10 (spin) | 500 | Ba4F8 | 17.914 | 10 | −182.44329 |  | 0.0223 |
| VASP | r2scan+rvv10 | 600 | Ba4F8 | 17.558 | 8 | −182.44200 | 0.011 | 0.0232 |
| VASP | r2scan+rvv10 | 600 | Ba4F8 | 17.558 | 28 | −182.44258 | −0.007 | 0.0232 |
| VASP | r2scan+rvv10 (spin) | 500 | Ba2F4 | 17.015 | 10 | −90.81487 |  | 0.0000 |
| VASP | r2scan+rvv10 | 600 | Ba2F4 | 16.470 | 8 | −90.82953 | 0.026 | 0.0000 |
| VASP | r2scan+rvv10 | 600 | Ba2F4 | 16.470 | 24 | −90.82941 | −0.010 | 0.0000 |
| VASP | r2scan+rvv10 (spin) | 500 | Cs1F1 | 27.188 | 10 | −34.88713 |  | 0.0000 |
| VASP | r2scan+rvv10 | 600 | Cs1F1 | 26.352 | 8 | −34.88631 | 0.009 | 0.0000 |
| VASP | r2scan+rvv10 | 600 | Cs1F1 | 26.352 | 20 | −34.88631 | 0.047 | 0.0000 |
| VASP | r2scan+rvv10 (spin) | 500 | Na1Ba4Sb3O12 | 14.281 | 4 | −306.72494 |  | 0.0064 |
| VASP | r2scan+rvv10 | 600 | Na1Ba4Sb3O12 | 14.165 | 4 | −306.74178 | −0.024 | 0.0025 |
| VASP | r2scan+rvv10 | 600 | Na1Ba4Sb3O12 | 14.165 | 10 | −306.74215 | −0.031 | 0.0018 |
